# The linear electro-optic effect: KRbTa3AuO9, polymorph F1

The nominal charges in KRbTa3AuO9 are K +1, Rb +1, Ta +5, Au +1 and O -2.

## Ordering F1-8 (P1)

It stands for 28% of the polymorph at 300 K. Its modes are its own, so what follows isn't averaged with other orderings.

The modes are from r²SCAN+rVV10, and the response to a field from r²SCAN, in our DFT code.

A field changes the inverse of ε∞ by r times the field, which is the linear electro-optic effect. In a field too fast for the crystal to change its shape, r has two parts. The electrons' is −4d/n⁴ along a principal axis, from the second-harmonic tensor d that was calculated with the piezoelectricity. In pm/V, with the light's pairs xx, yy, zz, yz, xz and xy as rows and the field along x, y and z as columns, it is:

```
-0.013  -0.030  -0.011
 0.006  -0.003   0.011
 0.019  -0.014   0.002
-0.015   0.011  -0.015
-0.011  -0.015   0.019
-0.031   0.005  -0.015
```

The ions' part comes from modes that both carry a dipole p and have a Raman tensor R. A field E moves the mode by p·E/ω², which changes ε∞ by 4πR/V times that. The dipoles and tensors are those calculated for the infrared and Raman spectra. Each mode gives the following to r₃₁, the largest entry of the whole, and to its own largest entry, in pm/V:

| cm⁻¹ | Symmetry | Size of p (e/√amu) | Size of R (Å²/√amu) | To r₃₁ | Its largest |
| --- | --- | --- | --- | --- | --- |
| 34.1 | A | 0.1900 | 0.085 | -0.0731 | 0.1633 |
| 38.5 | A | 0.1007 | 0.094 | 0.0412 | 0.0748 |
| 42.6 | A | 0.1856 | 0.150 | -0.1572 | 0.1572 |
| 44.2 | A | 0.0276 | 0.567 | 0.0653 | 0.0708 |
| 48.1 | A | 0.0321 | 0.379 | 0.0391 | 0.0492 |
| 50.8 | A | 0.0750 | 0.421 | 0.0864 | 0.1440 |
| 52.7 | A | 0.0458 | 0.406 | -0.0284 | 0.0588 |
| 59.7 | A | 0.1460 | 0.254 | 0.0463 | 0.0904 |
| 62.5 | A | 0.0250 | 0.456 | 0.0163 | 0.0264 |
| 64.3 | A | 0.1308 | 0.179 | 0.0006 | 0.0749 |
| 68.3 | A | 0.1213 | 0.198 | -0.0090 | 0.0709 |
| 68.4 | A | 0.1363 | 0.222 | -0.0247 | 0.0840 |
| 70.6 | A | 0.1027 | 0.225 | 0.0208 | 0.0535 |
| 72.6 | A | 0.0699 | 0.298 | 0.0183 | 0.0341 |
| 74.6 | A | 0.2538 | 0.068 | -0.0085 | 0.0377 |
| 75.0 | A | 0.0236 | 0.381 | 0.0112 | 0.0222 |
| 77.1 | A | 0.0895 | 0.348 | -0.0646 | 0.0646 |
| 80.5 | A | 0.1895 | 0.172 | 0.0008 | 0.0770 |
| 81.4 | A | 0.0657 | 0.352 | 0.0134 | 0.0485 |
| 83.4 | A | 0.1647 | 0.138 | -0.0460 | 0.0460 |
| 83.7 | A | 0.1030 | 0.213 | 0.0124 | 0.0495 |
| 85.3 | A | 0.0953 | 0.585 | -0.0058 | 0.0856 |
| 87.3 | A | 0.2115 | 0.263 | -0.0754 | 0.1012 |
| 90.4 | A | 0.0500 | 0.396 | -0.0037 | 0.0263 |
| 95.0 | A | 0.1678 | 0.344 | -0.0758 | 0.0758 |
| 96.4 | A | 0.2489 | 0.408 | -0.0517 | 0.1236 |
| 98.6 | A | 0.1074 | 0.378 | 0.0453 | 0.0453 |
| 99.0 | A | 0.1012 | 0.390 | -0.0130 | 0.0436 |
| 99.8 | A | 0.0701 | 0.324 | 0.0001 | 0.0234 |
| 102.6 | A | 0.2347 | 0.220 | -0.0043 | 0.0541 |
| 103.0 | A | 0.1552 | 0.406 | 0.0209 | 0.0559 |
| 106.0 | A | 0.2229 | 0.284 | 0.0004 | 0.0758 |
| 106.8 | A | 0.1950 | 0.247 | 0.0367 | 0.0448 |
| 109.2 | A | 0.1179 | 0.440 | -0.0561 | 0.0561 |
| 112.1 | A | 0.2012 | 0.227 | 0.0257 | 0.0365 |
| 114.1 | A | 0.3581 | 0.210 | -0.0295 | 0.0854 |
| 115.8 | A | 0.1730 | 0.580 | -0.0022 | 0.1368 |
| 120.1 | A | 0.1433 | 0.242 | 0.0120 | 0.0227 |
| 120.4 | A | 0.0482 | 0.808 | 0.0007 | 0.0322 |
| 121.8 | A | 0.1521 | 0.506 | -0.0180 | 0.0692 |
| 125.5 | A | 0.2077 | 0.073 | -0.0001 | 0.0112 |
| 127.6 | A | 0.0988 | 0.279 | -0.0055 | 0.0269 |
| 128.3 | A | 0.1989 | 0.472 | -0.0031 | 0.0712 |
| 130.5 | A | 0.0937 | 0.557 | 0.0001 | 0.0360 |
| 133.9 | A | 0.2685 | 0.380 | -0.0261 | 0.0855 |
| 137.9 | A | 0.3235 | 0.326 | 0.0521 | 0.0793 |
| 140.6 | A | 0.0623 | 0.633 | -0.0081 | 0.0249 |
| 142.3 | A | 0.1443 | 0.718 | 0.0038 | 0.0767 |
| 145.7 | A | 0.0916 | 0.680 | -0.0013 | 0.0561 |
| 146.5 | A | 0.1626 | 0.401 | 0.0092 | 0.0343 |
| 149.0 | A | 0.1763 | 0.384 | -0.0044 | 0.0481 |
| 152.2 | A | 0.0815 | 0.617 | -0.0177 | 0.0214 |
| 156.7 | A | 0.0578 | 0.916 | -0.0106 | 0.0265 |
| 160.0 | A | 0.1908 | 0.279 | 0.0060 | 0.0236 |
| 162.1 | A | 0.3501 | 0.153 | 0.0192 | 0.0251 |
| 164.7 | A | 0.1118 | 0.945 | -0.0127 | 0.0317 |
| 166.0 | A | 0.1144 | 0.907 | 0.0196 | 0.0544 |
| 168.8 | A | 0.2074 | 0.860 | -0.0502 | 0.0502 |
| 170.3 | A | 0.1065 | 0.381 | -0.0014 | 0.0140 |
| 171.2 | A | 0.3547 | 0.254 | 0.0147 | 0.0352 |
| 173.5 | A | 0.1546 | 0.573 | -0.0204 | 0.0241 |
| 175.9 | A | 0.4909 | 0.418 | 0.0564 | 0.0770 |
| 179.3 | A | 0.1342 | 1.427 | -0.0062 | 0.0676 |
| 182.5 | A | 0.1819 | 0.426 | -0.0138 | 0.0326 |
| 185.1 | A | 0.2168 | 0.447 | 0.0022 | 0.0560 |
| 186.4 | A | 0.3421 | 1.046 | -0.0001 | 0.1189 |
| 189.9 | A | 0.1107 | 1.162 | -0.0001 | 0.0501 |
| 197.0 | A | 0.3669 | 0.767 | 0.0028 | 0.0794 |
| 199.9 | A | 0.2609 | 1.236 | 0.0102 | 0.0823 |
| 200.9 | A | 0.1200 | 0.861 | -0.0260 | 0.0269 |
| 201.2 | A | 0.0919 | 1.510 | -0.0530 | 0.0530 |
| 209.7 | A | 0.3366 | 0.530 | -0.0240 | 0.0724 |
| 214.3 | A | 1.4455 | 0.204 | 0.0182 | 0.0910 |
| 217.9 | A | 0.1625 | 1.307 | 0.0137 | 0.0431 |
| 220.1 | A | 0.5405 | 0.473 | 0.0430 | 0.0533 |
| 223.1 | A | 0.7628 | 0.301 | -0.0451 | 0.0529 |
| 224.1 | A | 0.2800 | 0.700 | 0.0436 | 0.0436 |
| 226.0 | A | 0.7448 | 0.308 | 0.0194 | 0.0375 |
| 228.4 | A | 0.1993 | 0.937 | -0.0430 | 0.0430 |
| 230.8 | A | 0.3524 | 0.878 | 0.0033 | 0.0538 |
| 233.0 | A | 0.6304 | 0.396 | 0.0058 | 0.0430 |
| 235.2 | A | 0.4878 | 0.179 | 0.0080 | 0.0126 |
| 236.4 | A | 0.3044 | 0.551 | 0.0003 | 0.0376 |
| 244.9 | A | 0.7216 | 0.243 | -0.0057 | 0.0300 |
| 245.9 | A | 0.1619 | 0.783 | -0.0008 | 0.0335 |
| 250.3 | A | 0.1613 | 1.081 | 0.0007 | 0.0368 |
| 252.1 | A | 0.9109 | 0.396 | 0.0002 | 0.0783 |
| 254.6 | A | 1.3897 | 0.157 | 0.0507 | 0.0507 |
| 260.4 | A | 0.7521 | 0.346 | -0.0278 | 0.0659 |
| 265.1 | A | 0.3095 | 0.580 | -0.0006 | 0.0249 |
| 266.3 | A | 0.1656 | 0.691 | -0.0022 | 0.0176 |
| 268.1 | A | 0.1764 | 1.337 | 0.0241 | 0.0393 |
| 268.9 | A | 0.1857 | 2.267 | -0.0040 | 0.0604 |
| 274.6 | A | 1.0495 | 0.402 | 0.0001 | 0.0708 |
| 281.6 | A | 0.5066 | 0.202 | 0.0081 | 0.0171 |
| 286.8 | A | 1.4269 | 0.256 | 0.0026 | 0.0587 |
| 287.0 | A | 0.5049 | 0.537 | 0.0026 | 0.0380 |
| 293.0 | A | 0.0533 | 0.749 | -0.0001 | 0.0057 |
| 297.8 | A | 0.7053 | 0.770 | -0.0463 | 0.0653 |
| 298.6 | A | 0.4486 | 0.798 | 0.0211 | 0.0444 |
| 301.3 | A | 0.0766 | 0.590 | 0.0026 | 0.0044 |
| 306.5 | A | 0.9005 | 0.557 | 0.0228 | 0.0362 |
| 311.3 | A | 0.2676 | 1.972 | -0.0156 | 0.0543 |
| 315.8 | A | 0.5123 | 0.900 | 0.0126 | 0.0485 |
| 322.4 | A | 0.2500 | 0.953 | -0.0002 | 0.0279 |
| 323.0 | A | 0.4704 | 1.140 | 0.0051 | 0.0785 |
| 325.5 | A | 0.3574 | 0.896 | -0.0112 | 0.0369 |
| 341.1 | A | 0.9952 | 0.157 | 0.0034 | 0.0207 |
| 344.8 | A | 0.3759 | 1.817 | -0.0094 | 0.0509 |
| 350.6 | A | 1.3988 | 0.557 | 0.0043 | 0.0675 |
| 352.0 | A | 0.2909 | 0.912 | 0.0021 | 0.0233 |
| 355.2 | A | 0.3971 | 0.385 | -0.0010 | 0.0143 |
| 362.0 | A | 0.0570 | 1.481 | 0.0005 | 0.0090 |
| 367.3 | A | 0.1708 | 1.243 | 0.0248 | 0.0248 |
| 371.1 | A | 0.8125 | 0.238 | 0.0011 | 0.0245 |
| 379.5 | A | 0.1177 | 1.067 | -0.0030 | 0.0105 |
| 387.0 | A | 0.9507 | 0.178 | -0.0058 | 0.0212 |
| 396.6 | A | 0.1599 | 0.261 | 0.0007 | 0.0050 |
| 400.2 | A | 0.1862 | 1.064 | 0.0009 | 0.0164 |
| 405.2 | A | 0.6811 | 0.310 | -0.0019 | 0.0110 |
| 417.7 | A | 0.1427 | 1.824 | -0.0015 | 0.0215 |
| 419.4 | A | 0.2012 | 1.225 | 0.0010 | 0.0173 |
| 429.8 | A | 0.7160 | 0.283 | 0.0017 | 0.0096 |
| 434.3 | A | 1.9026 | 0.222 | 0.0000 | 0.0185 |
| 440.0 | A | 1.1960 | 0.591 | 0.0012 | 0.0454 |
| 441.8 | A | 0.4392 | 1.385 | -0.0036 | 0.0449 |
| 452.0 | A | 0.1097 | 1.266 | 0.0019 | 0.0096 |
| 457.9 | A | 0.5872 | 0.412 | 0.0006 | 0.0139 |
| 460.3 | A | 0.4480 | 1.190 | -0.0002 | 0.0382 |
| 465.6 | A | 0.3276 | 0.320 | 0.0008 | 0.0059 |
| 476.0 | A | 1.5402 | 1.721 | -0.0137 | 0.1163 |
| 477.3 | A | 1.2498 | 2.631 | -0.0291 | 0.1794 |
| 481.8 | A | 0.7295 | 2.271 | 0.1025 | 0.1025 |
| 485.9 | A | 1.2061 | 0.877 | -0.0134 | 0.0530 |
| 490.2 | A | 0.3748 | 1.581 | -0.0217 | 0.0377 |
| 493.8 | A | 0.7956 | 1.489 | 0.0584 | 0.0584 |
| 496.0 | A | 0.9603 | 1.592 | -0.0640 | 0.0986 |
| 527.6 | A | 0.3704 | 3.631 | 0.0152 | 0.0655 |
| 530.5 | A | 1.4165 | 0.702 | -0.0215 | 0.0521 |
| 535.8 | A | 0.8269 | 0.751 | 0.0114 | 0.0307 |
| 539.6 | A | 0.1718 | 2.534 | 0.0194 | 0.0200 |
| 548.3 | A | 1.2436 | 0.303 | -0.0156 | 0.0172 |
| 555.9 | A | 0.0565 | 1.591 | 0.0028 | 0.0028 |
| 569.9 | A | 0.4588 | 0.297 | 0.0001 | 0.0048 |
| 579.5 | A | 0.0334 | 2.564 | -0.0029 | 0.0040 |
| 580.3 | A | 1.5837 | 0.207 | 0.0004 | 0.0121 |
| 583.5 | A | 0.1820 | 1.301 | 0.0025 | 0.0093 |
| 586.8 | A | 0.6013 | 0.204 | -0.0001 | 0.0032 |
| 594.5 | A | 1.4662 | 0.402 | 0.0058 | 0.0162 |
| 599.0 | A | 1.6653 | 0.403 | 0.0110 | 0.0181 |
| 602.1 | A | 0.3213 | 1.747 | -0.0060 | 0.0148 |
| 603.9 | A | 0.1364 | 4.068 | -0.0181 | 0.0181 |
| 612.1 | A | 0.1726 | 1.343 | -0.0094 | 0.0094 |
| 620.5 | A | 0.2746 | 0.992 | -0.0067 | 0.0067 |
| 632.7 | A | 1.3026 | 0.136 | 0.0013 | 0.0032 |
| 641.9 | A | 0.3518 | 1.475 | 0.0026 | 0.0109 |
| 647.5 | A | 0.3486 | 2.104 | -0.0006 | 0.0168 |
| 660.6 | A | 0.7404 | 0.388 | -0.0030 | 0.0071 |
| 665.8 | A | 0.1127 | 2.814 | 0.0000 | 0.0071 |
| 682.4 | A | 1.4420 | 0.419 | -0.0080 | 0.0146 |
| 693.2 | A | 0.1183 | 4.925 | 0.0057 | 0.0163 |
| 715.8 | A | 0.0497 | 1.375 | -0.0012 | 0.0012 |
| 758.3 | A | 0.2393 | 3.704 | 0.0016 | 0.0252 |
| 767.2 | A | 2.2844 | 0.862 | -0.0074 | 0.0533 |
| 799.6 | A | 1.2150 | 0.359 | -0.0020 | 0.0093 |
| 813.1 | A | 0.5314 | 3.502 | -0.0051 | 0.0383 |
| 828.6 | A | 0.3432 | 4.806 | 0.0113 | 0.0310 |
| 851.7 | A | 1.2041 | 4.903 | 0.0450 | 0.0840 |
| 853.9 | A | 1.0681 | 9.357 | -0.0026 | 0.1355 |
| 859.6 | A | 1.2214 | 1.772 | -0.0127 | 0.0289 |
| 862.3 | A | 0.6403 | 6.259 | -0.0069 | 0.0989 |
| 873.0 | A | 0.1074 | 3.962 | -0.0009 | 0.0052 |
| 885.2 | A | 0.9411 | 0.988 | -0.0120 | 0.0181 |
| 907.5 | A | 0.7482 | 0.535 | -0.0090 | 0.0090 |
| 929.0 | A | 0.0395 | 3.284 | -0.0020 | 0.0020 |
| 944.1 | A | 0.5293 | 2.090 | 0.0238 | 0.0238 |
| 951.6 | A | 0.3105 | 2.067 | -0.0133 | 0.0133 |

Together with the electrons' part, the tensor at zero strain is:

```
-0.155  -0.120   0.006
 0.127  -0.054   0.043
-0.166  -0.077   0.039
 0.011   0.076  -0.004
-0.023   0.058  -0.037
-0.006  -0.008   0.057
```

So r₃₁ is 0.019 from the electrons plus -0.185 from the ions, or -0.166 pm/V. The estimate for d gives an error of 0.002, an error of 0.824 Å² in each atom's Raman slopes 0.601, the tests of the frequencies 0.000 and the error of ε∞ 0.002, which is 0.601 in quadrature. A slow field also strains the crystal, which adds a part that isn't included. The light's frequency is taken as zero.

The error bars are numerical, and rounded up. They leave out the functional's own error, which is usually the larger, and all effects of temperature.
